# A search for the first reaction for F3-1: DyZnBi2Cl11

Its self-consistent runs, the preliminary ones and those for corrections included. Energies and band edges depend on the cutoff and k-points, and different programs and functionals share no zero
| Program | Functional | Cutoff (eV) | Cell | Å³/atom | k-points | Energy (eV) | Pressure (GPa) | Largest force (eV/Å) |
| --- | --- | --- | --- | --- | --- | --- | --- | --- |
| VASP | r2scan+rvv10 (spin) | 500 | Bi2Cl6 | 27.472 | 11 | −159.80792 |  | 0.0379 |
| VASP | r2scan+rvv10 | 600 | Bi2Cl6 | 25.736 | 8 | −159.85772 | 0.056 | 0.0153 |
| VASP | r2scan+rvv10 | 600 | Bi2Cl6 | 25.736 | 28 | −159.86135 | 0.116 | 0.0211 |
| VASP | r2scan+rvv10 (spin, 4f in the core) | 500 | Dy2Cl6 | 25.466 | 12 | −119.32557 |  | 0.3167 |
| VASP | r2scan+rvv10 (4f in the core) | 600 | Dy2Cl6 | 23.527 | 9 | −119.43263 | 0.001 | 0.0030 |
| VASP | r2scan+rvv10 (4f in the core) | 600 | Dy2Cl6 | 23.489 | 10 | −119.43555 | 0.009 | 0.0007 |
| VASP | r2scan+rvv10 (4f in the core) | 600 | Dy2Cl6 | 23.489 | 28 | −119.43554 | 0.112 | 0.0007 |
| VASP | r2scan+rvv10 (spin) | 500 | Zn2Cl4 | 25.103 | 9 | −48.35465 |  | 0.0383 |
| VASP | r2scan+rvv10 | 600 | Zn2Cl4 | 23.543 | 6 | −48.38712 | 0.016 | 0.0026 |
| VASP | r2scan+rvv10 | 600 | Zn2Cl4 | 23.543 | 24 | −48.38867 | 0.078 | 0.0032 |
| VASP | r2scan+rvv10 (spin, 4f in the core) | 500 | Dy2Cl6O24 | 13.241 | 6 | −255.46677 |  | 0.3160 |
| VASP | r2scan+rvv10 (4f in the core) | 600 | Dy2Cl6O24 | 12.530 | 4 | −255.96956 | −0.020 | 0.0106 |
| VASP | r2scan+rvv10 (4f in the core) | 600 | Dy2Cl6O24 | 12.530 | 16 | −255.97019 | −0.068 | 0.0093 |
| VASP | r2scan+rvv10 (spin) | 500 | Bi2Cl6 | 25.222 | 12 | −159.81692 |  | 0.1250 |
| VASP | r2scan+rvv10 | 600 | Bi2Cl6 | 25.045 | 8 | −159.82542 | 0.106 | 0.0078 |
| VASP | r2scan+rvv10 | 600 | Bi2Cl6 | 25.045 | 28 | −159.83934 | 0.066 | 0.0141 |
| VASP | r2scan+rvv10 (spin) | 500 | Zn12Cl24 | 26.457 | 4 | −289.82861 |  | 0.0721 |
| VASP | r2scan+rvv10 | 600 | Zn12Cl24 | 23.931 | 3 | −290.22994 | 0.002 | 0.0191 |
| VASP | r2scan+rvv10 | 600 | Zn12Cl24 | 23.931 | 11 | −290.23429 | 0.051 | 0.0182 |
